# A search for the easiest sulfiding for S1: Zn3BP3O12

Its self-consistent runs, the preliminary ones and those for corrections included. Energies and band edges depend on the cutoff and k-points, and different programs and functionals share no zero
| Program | Functional | Cutoff (eV) | Cell | Å³/atom | k-points | Energy (eV) | Pressure (GPa) | Largest force (eV/Å) |
| --- | --- | --- | --- | --- | --- | --- | --- | --- |
| VASP | r2scan+rvv10 (spin) | 500 | B1P1O4 | 10.578 | 14 | −54.27957 |  | 0.0778 |
| VASP | r2scan+rvv10 | 600 | B1P1O4 | 10.249 | 14 | −54.29818 | 0.011 | 0.0051 |
| VASP | r2scan+rvv10 | 600 | B1P1O4 | 10.249 | 48 | −54.29821 | −0.064 | 0.0052 |
| VASP | r2scan+rvv10 (spin) | 500 | Zn4B6O13 | 9.021 | 4 | −206.47246 |  | 0.1612 |
| VASP | r2scan+rvv10 | 600 | Zn4B6O13 | 8.992 | 4 | −206.46932 | 0.078 | 0.0063 |
| VASP | r2scan+rvv10 | 600 | Zn4B6O13 | 8.992 | 10 | −206.47009 | 0.102 | 0.0051 |
| VASP | r2scan+rvv10 (spin) | 500 | Zn12P12O42 | 11.162 | 4 | −597.01555 |  | 0.3752 |
| VASP | r2scan+rvv10 | 600 | Zn12P12O42 | 10.908 | 4 | −597.24446 | −0.000 | 0.0108 |
| VASP | r2scan+rvv10 | 600 | Zn12P12O42 | 10.908 | 13 | −597.24611 | 0.113 | 0.0100 |
| VASP | r2scan+rvv10 | 600 | S1H2 | 650.000 | 1 | −14.82476 | −0.001 | 0.0001 |
| VASP | r2scan+rvv10 | 600 | S1H2 | 650.000 | 1 | −14.82476 | −0.001 | 0.0002 |
| VASP | r2scan+rvv10 | 600 | O1H2 | 650.000 | 1 | −15.06425 | −0.002 | 0.0013 |
| VASP | r2scan+rvv10 | 600 | O1H2 | 650.000 | 1 | −15.06426 | −0.002 | 0.0012 |
| VASP | r2scan+rvv10 (spin) | 500 | Zn1S1 | 19.557 | 10 | −18.26099 |  | 0.0000 |
| VASP | r2scan+rvv10 | 600 | Zn1S1 | 19.424 | 8 | −18.22791 | 0.002 | 0.0000 |
| VASP | r2scan+rvv10 | 600 | Zn1S1 | 19.424 | 29 | −18.27162 | −0.168 | 0.0000 |
| VASP | r2scan+rvv10 (spin) | 500 | Zn4B6S1O12 | 9.618 | 4 | −207.44132 |  | 0.0742 |
| VASP | r2scan+rvv10 | 600 | Zn4B6S1O12 | 9.584 | 4 | −207.43605 | −0.026 | 0.0064 |
| VASP | r2scan+rvv10 | 600 | Zn4B6S1O12 | 9.584 | 10 | −207.43580 | −0.039 | 0.0059 |
